# More states and competing phases in DFT: BaSr2Br3Cl3

DFT here is VASP in r²SCAN+rVV10.

S2, as DFT relaxed it:
P-1; a 9.197, b 10.331, c 12.235, α 109.7, β 100.2, γ 103.6
Ba 2i 0.529 0.873 0.795
Ba 2i 0.132 0.125 0.868
Sr 2i 0.555 0.376 0.784
Sr 2i 0.110 0.616 0.876
Sr 2i 0.220 0.380 0.454
Sr 2i 0.197 0.877 0.464
Br 2i 0.175 0.336 0.703
Br 2i 0.215 0.826 0.190
Br 2i 0.459 0.170 0.487
Br 2i 0.490 0.665 0.965
Br 2i 0.846 0.332 0.372
Br 2i 0.877 0.820 0.844
Cl 2i 0.157 0.442 0.019
Cl 2i 0.956 0.925 0.600
Cl 2i 0.509 0.558 0.649
Cl 2i 0.365 0.070 0.719
Cl 2i 0.824 0.432 0.677
Cl 2i 0.290 0.922 0.942
Ba has 9 Br/Cl at 3.08–3.47 Å; Sr has 9 Br/Cl at 2.94–3.54 Å.

The relaxation of S2 on the coarser k-mesh, printed by the script:
step   energy/eV  volume/Å³  force/(eV/Å)  pressure/GPa  cycles
   1  -590.02757   1006.975        0.0331         0.638       9
   2  -590.05032   1027.247        0.0299        -0.144      13
   3  -590.05647   1021.773        0.0037         0.038      11

VASP's OSZICAR for S2, on the final 3×3×2 k-mesh:
       N       E                     dE             d eps       ncg     rms          rms(c)
DAV:   1    -0.590045797199E+03   -0.59005E+03   -0.73787E+00  3990   0.822E+00    0.179E+01
DAV:   2    -0.590090730187E+03   -0.44933E-01   -0.53709E-01  6480   0.338E+00    0.111E+01
DAV:   3    -0.590083260135E+03    0.74701E-02   -0.90432E-02  5265   0.101E+00    0.124E+00
DAV:   4    -0.590086544968E+03   -0.32848E-02   -0.53187E-02  5520   0.586E-01    0.808E-01
DAV:   5    -0.590086131719E+03    0.41325E-03   -0.28922E-03  6060   0.143E-01    0.676E-01
DAV:   6    -0.590085645756E+03    0.48596E-03   -0.77405E-04  5790   0.717E-02    0.255E-01
DAV:   7    -0.590085286394E+03    0.35936E-03   -0.23335E-03  5520   0.108E-01    0.215E-01
DAV:   8    -0.590085282315E+03    0.40798E-05   -0.58150E-04  5595   0.646E-02    0.144E-01
DAV:   9    -0.590085268025E+03    0.14290E-04   -0.61617E-05  5340   0.202E-02    0.121E-01
DAV:  10    -0.590085238323E+03    0.29702E-04   -0.20036E-05  4140   0.202E-02    0.700E-02
DAV:  11    -0.590085231654E+03    0.66689E-05   -0.18078E-04  5955   0.393E-02    0.905E-02
DAV:  12    -0.590085238914E+03   -0.72593E-05   -0.83586E-05  4740   0.221E-02
   1 F= -.59008524E+03 E0= -.59008524E+03  d E =-.285541E-16

S3, as DFT relaxed it:
P-1; a 9.199, b 10.330, c 12.229, α 109.7, β 100.2, γ 103.5
Ba 2i 0.197 0.874 0.464
Ba 2i 0.467 0.124 0.202
Sr 2i 0.889 0.378 0.119
Sr 2i 0.779 0.621 0.547
Sr 2i 0.554 0.383 0.790
Sr 2i 0.865 0.875 0.129
Br 2i 0.511 0.333 0.037
Br 2i 0.882 0.829 0.855
Br 2i 0.794 0.177 0.822
Br 2i 0.155 0.663 0.628
Br 2i 0.176 0.334 0.703
Br 2i 0.546 0.824 0.514
Cl 2i 0.824 0.442 0.686
Cl 2i 0.288 0.929 0.937
Cl 2i 0.491 0.440 0.350
Cl 2i 0.965 0.929 0.617
Cl 2i 0.842 0.567 0.989
Cl 2i 0.370 0.080 0.731
Ba has 9 Br/Cl at 3.08–3.47 Å; Sr has 9 Br/Cl at 2.94–3.48 Å.

The relaxation of S3 on the coarser k-mesh, printed by the script:
step   energy/eV  volume/Å³  force/(eV/Å)  pressure/GPa  cycles
   1  -590.02481   1006.842        0.0252         0.638       8
   2  -590.04745   1027.111        0.0283        -0.141      24
   3  -590.05365   1021.679        0.0064         0.031      11

VASP's OSZICAR for S3, on the final 3×3×2 k-mesh:
       N       E                     dE             d eps       ncg     rms          rms(c)
DAV:   1    -0.590045245555E+03   -0.59005E+03   -0.74038E+00  3990   0.834E+00    0.193E+01
DAV:   2    -0.590089303581E+03   -0.44058E-01   -0.52071E-01  6495   0.309E+00    0.123E+01
DAV:   3    -0.590082624034E+03    0.66795E-02   -0.13700E-01  5190   0.108E+00    0.229E+00
DAV:   4    -0.590082901021E+03   -0.27699E-03   -0.54639E-02  5340   0.683E-01    0.995E-01
DAV:   5    -0.590082616295E+03    0.28473E-03   -0.38924E-03  5880   0.157E-01    0.607E-01
DAV:   6    -0.590082380021E+03    0.23627E-03   -0.77866E-04  5580   0.674E-02    0.157E-01
DAV:   7    -0.590082208728E+03    0.17129E-03   -0.10910E-03  5835   0.775E-02    0.118E-01
DAV:   8    -0.590082215995E+03   -0.72667E-05   -0.25448E-04  5160   0.395E-02    0.920E-02
DAV:   9    -0.590082206919E+03    0.90760E-05   -0.18217E-05  3600   0.151E-02
   1 F= -.59008221E+03 E0= -.59008221E+03  d E =-.152954E-12

S82, as DFT relaxed it:
Pm; a 7.980, b 4.595, c 21.096, α 90.0, β 100.9, γ 90.0
Ba 1a 0.553 0.000 0.109
Ba 1a 0.779 0.000 0.559
Ba 1a 0.221 0.000 0.443
Sr 1b 0.998 0.500 0.997
Sr 1a 0.443 0.000 0.887
Sr 1a 0.890 0.000 0.781
Sr 1b 0.335 0.500 0.671
Sr 1b 0.665 0.500 0.331
Sr 1a 0.109 0.000 0.220
Br 1b 0.132 0.500 0.863
Br 1b 0.603 0.500 0.805
Br 1b 0.588 0.500 0.994
Br 1b 0.470 0.500 0.533
Br 1b 0.938 0.500 0.468
Br 1b 0.927 0.500 0.673
Br 1b 0.809 0.500 0.196
Br 1b 0.264 0.500 0.135
Br 1b 0.254 0.500 0.328
Cl 1a 0.827 0.000 0.915
Cl 1a 0.247 0.000 0.995
Cl 1a 0.247 0.000 0.754
Cl 1a 0.172 0.000 0.587
Cl 1a 0.587 0.000 0.673
Cl 1a 0.586 0.000 0.415
Cl 1a 0.492 0.000 0.249
Cl 1a 0.914 0.000 0.328
Cl 1a 0.922 0.000 0.082
Ba has 9 Br/Cl at 3.08–3.39 Å; Sr has 9 Br/Cl at 2.95–3.35 Å.

The relaxation of S82 on the coarser k-mesh, printed by the script:
step   energy/eV  volume/Å³  force/(eV/Å)  pressure/GPa  cycles
   1  -442.40432    748.415        0.0283         0.658       9
   2  -442.42264    763.483        0.0304        -0.167      15
   3  -442.42627    759.492        0.0019         0.035      14

VASP's OSZICAR for S82, on the final 5×3×1 k-mesh:
       N       E                     dE             d eps       ncg     rms          rms(c)
DAV:   1    -0.442403637533E+03   -0.44240E+03   -0.53975E+00  1950   0.806E+00    0.165E+01
DAV:   2    -0.442438603567E+03   -0.34966E-01   -0.46080E-01  3000   0.300E+00    0.983E+00
DAV:   3    -0.442429256225E+03    0.93473E-02   -0.55000E-02  2625   0.109E+00    0.747E-01
DAV:   4    -0.442432665232E+03   -0.34090E-02   -0.43419E-02  2505   0.546E-01    0.672E-01
DAV:   5    -0.442432169359E+03    0.49587E-03   -0.23284E-03  2865   0.167E-01    0.449E-01
DAV:   6    -0.442431835754E+03    0.33361E-03   -0.63261E-04  2610   0.696E-02    0.106E-01
DAV:   7    -0.442431763873E+03    0.71881E-04   -0.49829E-04  2820   0.566E-02    0.312E-02
DAV:   8    -0.442431762019E+03    0.18539E-05   -0.64590E-05  2325   0.267E-02
   1 F= -.44243176E+03 E0= -.44243176E+03  d E =-.669486E-13

S1443, as DFT relaxed it:
Pm; a 7.909, b 4.713, c 14.110, α 90.0, β 91.7, γ 90.0
Ba 1b 0.991 0.500 0.001
Ba 1a 0.010 0.000 0.330
Sr 1a 0.444 0.000 0.825
Sr 1a 0.503 0.000 0.158
Sr 1b 0.523 0.500 0.472
Sr 1b 0.983 0.500 0.674
Br 1b 0.227 0.500 0.203
Br 1a 0.853 0.000 0.836
Br 1a 0.780 0.000 0.526
Br 1b 0.582 0.500 0.691
Br 1b 0.580 0.500 0.004
Br 1b 0.132 0.500 0.472
Cl 1b 0.222 0.500 0.832
Cl 1a 0.248 0.000 0.007
Cl 1a 0.415 0.000 0.363
Cl 1a 0.864 0.000 0.127
Cl 1b 0.726 0.500 0.296
Cl 1a 0.206 0.000 0.657
Ba has 9 Br/Cl at 3.05–3.46 Å; Sr has 7 or 9 Br/Cl at 2.88–3.59 Å.

The relaxation of S1443 on the coarser k-mesh, printed by the script:
step   energy/eV  volume/Å³  force/(eV/Å)  pressure/GPa  cycles
   1  -294.38458    519.431        0.0518         0.585       9
   2  -294.38873    529.886        0.0514        -0.021      12
   3  -294.39821    525.749        0.0068          0.03      13

VASP's OSZICAR for S1443, on the final 5×3×2 k-mesh:
       N       E                     dE             d eps       ncg     rms          rms(c)
DAV:   1    -0.294376739927E+03   -0.29438E+03   -0.36939E+00  2712   0.872E+00    0.158E+01
DAV:   2    -0.294405515618E+03   -0.28776E-01   -0.35565E-01  3704   0.338E+00    0.106E+01
DAV:   3    -0.294399017442E+03    0.64982E-02   -0.75327E-02  3640   0.157E+00    0.378E+00
DAV:   4    -0.294399948747E+03   -0.93130E-03   -0.43395E-02  3072   0.811E-01    0.958E-01
DAV:   5    -0.294399649772E+03    0.29897E-03   -0.41314E-03  3568   0.262E-01    0.274E-01
DAV:   6    -0.294399486689E+03    0.16308E-03   -0.64116E-04  3528   0.934E-02    0.935E-02
DAV:   7    -0.294399445201E+03    0.41487E-04   -0.21356E-04  3272   0.512E-02    0.378E-02
DAV:   8    -0.294399434828E+03    0.10374E-04   -0.23425E-05  2720   0.324E-02    0.175E-02
DAV:   9    -0.294399432138E+03    0.26895E-05   -0.36609E-05  2752   0.265E-02
   1 F= -.29439943E+03 E0= -.29439943E+03  d E =-.136151E-11

BaCl2, as DFT relaxed it:
Fm-3m; a 7.288, b 7.288, c 7.288, α 90.0, β 90.0, γ 90.0
Ba 4a 0.000 0.000 0.000
Cl 8c 0.250 0.250 0.750
Ba has 8 Cl at 3.16 Å.

The relaxation of BaCl2 on the coarser k-mesh, printed by the script:
step  energy/eV  volume/Å³  force/(eV/Å)  pressure/GPa  cycles
   1  -47.81908     98.719             0        -0.555       9
   2  -47.82247     96.758             0         0.109       9

VASP's OSZICAR for BaCl2, on the final 6×6×6 k-mesh:
       N       E                     dE             d eps       ncg     rms          rms(c)
DAV:   1    -0.478250515262E+02   -0.47825E+02   -0.67438E-01  1152   0.462E+00    0.105E+00
DAV:   2    -0.478232395391E+02    0.18120E-02   -0.18151E-02  1680   0.826E-01    0.726E-01
DAV:   3    -0.478224560582E+02    0.78348E-03   -0.62221E-03  1632   0.367E-01    0.147E-01
DAV:   4    -0.478224384595E+02    0.17599E-04   -0.62239E-04  1360   0.116E-01    0.835E-02
DAV:   5    -0.478224722923E+02   -0.33833E-04   -0.83353E-05  1424   0.427E-02    0.217E-02
DAV:   6    -0.478224732679E+02   -0.97561E-06   -0.15471E-05  1552   0.149E-02    0.116E-02
DAV:   7    -0.478224761277E+02   -0.28597E-05   -0.22950E-06  1408   0.883E-03    0.473E-03
DAV:   8    -0.478224756547E+02    0.47300E-06   -0.18497E-07  1088   0.241E-03
   1 F= -.47822476E+02 E0= -.47822476E+02  d E =-.112808E-16

SrCl2, as DFT relaxed it:
Fm-3m; a 6.952, b 6.952, c 6.952, α 90.0, β 90.0, γ 90.0
Sr 4a 0.000 0.000 0.000
Cl 8c 0.250 0.250 0.750
Sr has 8 Cl at 3.01 Å.

The relaxation of SrCl2 on the coarser k-mesh, printed by the script:
step  energy/eV  volume/Å³  force/(eV/Å)  pressure/GPa  cycles
   1  -39.74588     85.289             0        -0.532       8
   2  -39.74805     83.595             0          0.25      11
   3  -39.74831     83.998             0         0.042      10

VASP's OSZICAR for SrCl2, on the final 6×6×6 k-mesh:
       N       E                     dE             d eps       ncg     rms          rms(c)
DAV:   1    -0.397494506056E+02   -0.39749E+02   -0.57313E-01  1072   0.428E+00    0.785E+00
DAV:   2    -0.397487484388E+02    0.70217E-03   -0.10613E-02  1488   0.588E-01    0.437E+00
DAV:   3    -0.397483938182E+02    0.35462E-03   -0.47179E-03  1120   0.413E-01    0.383E-01
DAV:   4    -0.397483275602E+02    0.66258E-04   -0.53190E-04  1216   0.125E-01    0.362E-01
DAV:   5    -0.397483342155E+02   -0.66554E-05   -0.30353E-05  1360   0.344E-02    0.506E-02
DAV:   6    -0.397483377050E+02   -0.34895E-05   -0.40301E-06  1312   0.124E-02    0.381E-02
DAV:   7    -0.397483393153E+02   -0.16102E-05   -0.98214E-07  1120   0.599E-03    0.141E-03
DAV:   8    -0.397483389235E+02    0.39178E-06   -0.40353E-08   736   0.108E-03
   1 F= -.39748339E+02 E0= -.39748339E+02  d E =-.380526E-18

Ba2SrCl6, as DFT relaxed it:
P-62m; a 7.993, b 7.993, c 4.444, α 90.0, β 90.0, γ 120.0
Ba 2d 0.667 0.333 0.500
Sr 1a 0.000 0.000 0.000
Cl 3f 0.594 0.594 0.000
Cl 3g 0.248 0.248 0.500
Ba has 9 Cl at 3.06–3.29 Å; Sr has 9 Cl at 2.98–3.25 Å.

The relaxation of Ba2SrCl6 on the coarser k-mesh, printed by the script:
step   energy/eV  volume/Å³  force/(eV/Å)  pressure/GPa  cycles
   1  -135.53063     251.41        0.0302        -0.836       8
   2  -135.54593    246.415        0.0304        -0.048      11
   3  -135.54749     245.86        0.0024         0.073      14

VASP's OSZICAR for Ba2SrCl6, on the final 5×4×4 k-mesh:
       N       E                     dE             d eps       ncg     rms          rms(c)
DAV:   1    -0.135541706281E+03   -0.13554E+03   -0.19602E+00  1336   0.841E+00    0.873E+00
DAV:   2    -0.135548756612E+03   -0.70503E-02   -0.10148E-01  2096   0.268E+00    0.550E+00
DAV:   3    -0.135547959524E+03    0.79709E-03   -0.26804E-02  1832   0.805E-01    0.180E+00
DAV:   4    -0.135547360049E+03    0.59947E-03   -0.56626E-03  2008   0.475E-01    0.709E-01
DAV:   5    -0.135547483434E+03   -0.12339E-03   -0.29246E-04  1696   0.103E-01    0.541E-02
DAV:   6    -0.135547489828E+03   -0.63939E-05   -0.33119E-05  2288   0.360E-02    0.129E-01
DAV:   7    -0.135547496006E+03   -0.61785E-05   -0.77021E-06  1444   0.153E-02    0.138E-02
DAV:   8    -0.135547495457E+03    0.54891E-06   -0.89821E-07  1024   0.100E-02
   1 F= -.13554750E+03 E0= -.13554750E+03  d E =-.241407E-14

BaSr3Cl8, as DFT relaxed it:
I4/mmm; a 7.040, b 7.040, c 14.071, α 90.0, β 90.0, γ 90.0
Ba 2a 0.000 0.000 0.000
Sr 2b 0.500 0.500 0.000
Sr 4d 0.000 0.500 0.750
Cl 16m 0.256 0.744 0.872
Ba has 8 Cl at 3.11 Å; Sr has 8 Cl at 3.02–3.03 Å.

The relaxation of BaSr3Cl8 on the coarser k-mesh, printed by the script:
step   energy/eV  volume/Å³  force/(eV/Å)  pressure/GPa  cycles
   1    -166.982    354.443        0.0111        -0.499       8
   2  -166.99175    347.401         0.013         0.213      11
   3  -166.99256    348.725        0.0001         0.105      11

VASP's OSZICAR for BaSr3Cl8, on the final 4×4×4 k-mesh:
       N       E                     dE             d eps       ncg     rms          rms(c)
DAV:   1    -0.167014443304E+03   -0.16701E+03   -0.27643E+00  1872   0.851E+00    0.178E+01
DAV:   2    -0.167006297060E+03    0.81462E-02   -0.19805E-01  2804   0.310E+00    0.102E+01
DAV:   3    -0.166995735003E+03    0.10562E-01   -0.13666E-01  2296   0.140E+00    0.215E+00
DAV:   4    -0.166993214040E+03    0.25210E-02   -0.20982E-02  2488   0.710E-01    0.893E-01
DAV:   5    -0.166993547164E+03   -0.33312E-03   -0.10601E-03  2488   0.180E-01    0.112E+00
DAV:   6    -0.166993290382E+03    0.25678E-03   -0.12931E-03  2484   0.145E-01    0.161E-01
DAV:   7    -0.166993304526E+03   -0.14144E-04   -0.12537E-04  2336   0.489E-02    0.104E-01
DAV:   8    -0.166993305424E+03   -0.89805E-06   -0.58338E-06  1680   0.149E-02
   1 F= -.16699331E+03 E0= -.16699331E+03  d E =-.168918E-26

BaSr4Cl10, as DFT relaxed it:
R-3m; a 4.969, b 4.969, c 60.686, α 90.0, β 90.0, γ 120.0
Ba 3a 0.000 0.000 0.000
Sr 6c 0.333 0.667 0.069
Sr 6c 0.667 0.333 0.134
Cl 6c 0.667 0.333 0.281
Cl 6c 0.000 0.000 0.150
Cl 6c 0.333 0.667 0.215
Cl 6c 0.333 0.667 0.019
Cl 6c 0.667 0.333 0.085
Ba has 8 Cl at 3.10–3.20 Å; Sr has 8 Cl at 2.99–3.03 Å.

The relaxation of BaSr4Cl10 on the coarser k-mesh, printed by the script:
step   energy/eV  volume/Å³  force/(eV/Å)  pressure/GPa  cycles
   1  -206.72955    441.734        0.0398        -0.694      11
   2  -206.75117    432.958        0.0372         0.028      11
   3  -206.75274    432.634         0.011          0.08      17

VASP's OSZICAR for BaSr4Cl10, on the final 6×6×1 k-mesh:
       N       E                     dE             d eps       ncg     rms          rms(c)
DAV:   1    -0.206745548554E+03   -0.20675E+03   -0.34175E+00  2144   0.877E+00    0.133E+01
DAV:   2    -0.206753677477E+03   -0.81289E-02   -0.20804E-01  3536   0.308E+00    0.695E+00
DAV:   3    -0.206752498157E+03    0.11793E-02   -0.16420E-02  2536   0.720E-01    0.565E-01
DAV:   4    -0.206752952489E+03   -0.45433E-03   -0.70714E-03  3120   0.340E-01    0.317E-01
DAV:   5    -0.206752885521E+03    0.66968E-04   -0.42351E-04  3024   0.901E-02    0.182E-01
DAV:   6    -0.206752825797E+03    0.59724E-04   -0.22545E-04  3024   0.620E-02    0.672E-02
DAV:   7    -0.206752829048E+03   -0.32508E-05   -0.35480E-05  2632   0.300E-02
   1 F= -.20675283E+03 E0= -.20675283E+03  d E =-.221449E-14

Sr2Br3Cl, as DFT relaxed it:
C2/m; a 17.106, b 4.683, c 11.046, α 90.0, β 113.4, γ 90.0
Sr 4i 0.360 0.500 0.165
Sr 4i 0.113 0.500 0.417
Br 4i 0.054 0.000 0.225
Br 4i 0.164 0.500 0.025
Br 4i 0.288 0.500 0.395
Cl 4i 0.427 0.000 0.342
Sr has 7 Br/Cl at 2.95–3.23 Å.

The relaxation of Sr2Br3Cl on the coarser k-mesh, printed by the script:
step   energy/eV  volume/Å³  force/(eV/Å)  pressure/GPa  cycles
   1  -198.29572    421.826        0.0444        -0.449       8
   2  -198.31622    413.426        0.0454        -0.167      12
   3  -198.32829    406.037        0.0165         0.046      11

VASP's OSZICAR for Sr2Br3Cl, on the final 5×3×3 k-mesh:
       N       E                     dE             d eps       ncg     rms          rms(c)
DAV:   1    -0.198340507649E+03   -0.19834E+03   -0.24439E+00  3158   0.790E+00    0.217E+01
DAV:   2    -0.198331829333E+03    0.86783E-02   -0.65771E-02  3800   0.119E+00    0.115E+01
DAV:   3    -0.198329290035E+03    0.25393E-02   -0.51095E-02  3658   0.858E-01    0.539E-01
DAV:   4    -0.198329072064E+03    0.21797E-03   -0.83093E-03  3656   0.390E-01    0.112E+00
DAV:   5    -0.198329075855E+03   -0.37904E-05   -0.31783E-04  3806   0.780E-02    0.816E-02
DAV:   6    -0.198329071907E+03    0.39477E-05   -0.41215E-05  3624   0.236E-02    0.683E-02
DAV:   7    -0.198329071247E+03    0.66064E-06   -0.15260E-05  3392   0.170E-02
   1 F= -.19832907E+03 E0= -.19832907E+03  d E =-.719428E-25

Ba2Br3Cl, as DFT relaxed it:
P-4m2; a 5.358, b 5.358, c 7.588, α 90.0, β 90.0, γ 90.0
Ba 2g 0.000 0.500 0.244
Br 1a 0.000 0.000 0.000
Br 1d 0.000 0.000 0.500
Br 1c 0.500 0.500 0.500
Cl 1b 0.500 0.500 0.000
Ba has 8 Br/Cl at 3.26–3.31 Å.

The relaxation of Ba2Br3Cl on the coarser k-mesh, printed by the script:
step   energy/eV  volume/Å³  force/(eV/Å)  pressure/GPa  cycles
   1  -115.47875    222.212        0.0158        -0.535       9
   2  -115.48615    217.798        0.0153         0.038      10

VASP's OSZICAR for Ba2Br3Cl, on the final 5×5×3 k-mesh:
       N       E                     dE             d eps       ncg     rms          rms(c)
DAV:   1    -0.115497028865E+03   -0.11550E+03   -0.12926E+00  1160   0.718E+00    0.107E+00
DAV:   2    -0.115497930219E+03   -0.90135E-03   -0.87019E-02  1616   0.229E+00    0.775E-01
DAV:   3    -0.115493525613E+03    0.44046E-02   -0.34968E-02  1432   0.909E-01    0.208E-01
DAV:   4    -0.115492920375E+03    0.60524E-03   -0.72746E-03  1400   0.488E-01    0.110E-01
DAV:   5    -0.115492985121E+03   -0.64746E-04   -0.63694E-04  1424   0.140E-01    0.407E-02
DAV:   6    -0.115493013200E+03   -0.28079E-04   -0.52308E-05  1592   0.401E-02    0.267E-02
DAV:   7    -0.115493009440E+03    0.37592E-05   -0.25614E-05  1424   0.272E-02    0.396E-03
DAV:   8    -0.115493009681E+03   -0.24021E-06   -0.79791E-06  1360   0.134E-02
   1 F= -.11549301E+03 E0= -.11549301E+03  d E =-.455756E-21

Ba3Br5Cl, as DFT relaxed it:
C2/c; a 17.009, b 7.611, c 10.767, α 90.0, β 108.5, γ 90.0
Ba 4a 0.000 0.000 0.000
Ba 8f 0.663 0.009 0.331
Br 4e 0.000 0.748 0.750
Br 8f 0.833 0.247 0.917
Br 8f 0.666 0.751 0.084
Cl 4e 0.000 0.245 0.750
Ba has 8 Br/Cl at 3.23–3.36 Å.

The relaxation of Ba3Br5Cl on the coarser k-mesh, printed by the script:
step   energy/eV  volume/Å³  force/(eV/Å)  pressure/GPa  cycles
   1  -353.14712     674.79        0.0204        -0.557       9
   2  -353.17148    661.384        0.0218        -0.001      10
   3  -353.17322    661.083        0.0022         0.022      12

VASP's OSZICAR for Ba3Br5Cl, on the final 4×3×3 k-mesh:
       N       E                     dE             d eps       ncg     rms          rms(c)
DAV:   1    -0.353182093375E+03   -0.35318E+03   -0.46580E+00  3768   0.875E+00    0.175E+00
DAV:   2    -0.353196915203E+03   -0.14822E-01   -0.34832E-01  6352   0.326E+00    0.118E+00
DAV:   3    -0.353172356773E+03    0.24558E-01   -0.11981E-01  4976   0.929E-01    0.294E-01
DAV:   4    -0.353174217613E+03   -0.18608E-02   -0.20129E-02  4984   0.513E-01    0.206E-01
DAV:   5    -0.353174080423E+03    0.13719E-03   -0.11389E-03  5088   0.159E-01    0.875E-02
DAV:   6    -0.353174081187E+03   -0.76377E-06   -0.74035E-04  5168   0.770E-02    0.261E-02
DAV:   7    -0.353174090148E+03   -0.89610E-05   -0.81915E-05  4376   0.315E-02    0.910E-03
DAV:   8    -0.353174091671E+03   -0.15230E-05   -0.79386E-06  3056   0.153E-02
   1 F= -.35317409E+03 E0= -.35317409E+03  d E =-.503117E-28

SrBr2, as DFT relaxed it:
P4/n (origin choice 1); a 11.585, b 11.585, c 7.088, α 90.0, β 90.0, γ 90.0
Sr 8g 0.338 0.352 0.251
Sr 2c 0.500 0.000 0.359
Br 2a 0.500 0.500 0.000
Br 8g 0.290 0.095 0.127
Br 8g 0.792 0.411 0.395
Br 2b 0.500 0.500 0.500
Sr has 8 Br at 3.09–3.51 Å.

The relaxation of SrBr2 on the coarser k-mesh, printed by the script:
step   energy/eV  volume/Å³  force/(eV/Å)  pressure/GPa  cycles
   1  -529.52841    974.663        0.0274        -0.583       8
   2  -529.57111    955.294        0.0306        -0.092      12
   3  -529.57533    951.198        0.0092          0.04      15

VASP's OSZICAR for SrBr2, on the final 4×2×2 k-mesh:
       N       E                     dE             d eps       ncg     rms          rms(c)
DAV:   1    -0.529702660613E+03   -0.52970E+03   -0.66776E+00  3240   0.760E+00    0.279E+01
DAV:   2    -0.529651277439E+03    0.51383E-01   -0.21467E-01  3765   0.125E+00    0.136E+01
DAV:   3    -0.529636555479E+03    0.14722E-01   -0.15181E-01  3600   0.815E-01    0.108E+00
DAV:   4    -0.529636687435E+03   -0.13196E-03   -0.14320E-02  3645   0.293E-01    0.986E-01
DAV:   5    -0.529636819071E+03   -0.13164E-03   -0.48247E-04  3780   0.621E-02    0.132E-01
DAV:   6    -0.529636792650E+03    0.26421E-04   -0.14796E-04  3660   0.278E-02    0.475E-02
DAV:   7    -0.529636798537E+03   -0.58875E-05   -0.26389E-05  3105   0.112E-02
   1 F= -.52963680E+03 E0= -.52963680E+03  d E =-.473147E-25

Sr5Br8Cl2, as DFT relaxed it:
P4/n (origin choice 1); a 11.458, b 11.458, c 6.933, α 90.0, β 90.0, γ 90.0
Sr 2c 0.500 0.000 0.133
Sr 8g 0.847 0.855 0.750
Br 8g 0.710 0.089 0.886
Br 8g 0.213 0.410 0.629
Cl 2b 0.000 0.000 0.500
Cl 2a 0.000 0.000 0.000
Sr has 8 Br/Cl at 2.97–3.34 Å.

The relaxation of Sr5Br8Cl2 on the coarser k-mesh, printed by the script:
step   energy/eV  volume/Å³  force/(eV/Å)  pressure/GPa  cycles
   1   -503.5567    931.955        0.0327        -0.598       8
   2  -503.60143    913.431        0.0326        -0.018      12
   3  -503.60655    910.227        0.0034        -0.007      23

VASP's OSZICAR for Sr5Br8Cl2, on the final 4×2×2 k-mesh:
       N       E                     dE             d eps       ncg     rms          rms(c)
DAV:   1    -0.503702940812E+03   -0.50370E+03   -0.63493E+00  3225   0.767E+00    0.270E+01
DAV:   2    -0.503668338370E+03    0.34602E-01   -0.18673E-01  3750   0.121E+00    0.133E+01
DAV:   3    -0.503657246341E+03    0.11092E-01   -0.12390E-01  3615   0.779E-01    0.105E+00
DAV:   4    -0.503657383439E+03   -0.13710E-03   -0.11922E-02  3675   0.272E-01    0.949E-01
DAV:   5    -0.503657510481E+03   -0.12704E-03   -0.47170E-04  4140   0.618E-02    0.497E-02
DAV:   6    -0.503657496178E+03    0.14303E-04   -0.11343E-04  3630   0.248E-02    0.633E-02
DAV:   7    -0.503657501044E+03   -0.48664E-05   -0.17839E-05  2925   0.103E-02
   1 F= -.50365750E+03 E0= -.50365750E+03  d E =-.804355E-28

Ba3Br4Cl2, as DFT relaxed it:
P1; a 8.174, b 10.782, c 13.680, α 71.7, β 89.9, γ 89.8
Ba 0.764 0.993 0.622
Ba 0.753 0.659 0.954
Ba 0.764 0.327 0.288
Ba 0.254 0.168 0.709
Ba 0.253 0.842 0.047
Ba 0.255 0.501 0.376
Ba 0.240 0.670 0.704
Ba 0.240 0.330 0.046
Ba 0.239 0.003 0.377
Ba 0.740 0.503 0.627
Ba 0.740 0.171 0.959
Ba 0.739 0.836 0.294
Br 0.532 0.802 0.525
Br 0.530 0.467 0.858
Br 0.531 0.133 0.193
Br 0.030 0.700 0.475
Br 0.030 0.367 0.808
Br 0.028 0.036 0.143
Br 0.471 0.864 0.802
Br 0.471 0.525 0.142
Br 0.470 0.195 0.472
Br 0.972 0.972 0.860
Br 0.972 0.636 0.195
Br 0.973 0.301 0.525
Br 0.644 0.871 0.061
Br 0.645 0.537 0.395
Br 0.645 0.205 0.726
Br 0.146 0.630 0.939
Cl 0.144 0.294 0.272
Cl 0.144 0.961 0.605
Cl 0.356 0.130 0.939
Cl 0.354 0.796 0.275
Cl 0.355 0.461 0.605
Cl 0.858 0.372 0.061
Cl 0.860 0.039 0.395
Cl 0.859 0.706 0.727
Ba has 9 Br/Cl at 3.08–3.73 Å.

The relaxation of Ba3Br4Cl2 on the coarser k-mesh, printed by the script:
step   energy/eV  volume/Å³  force/(eV/Å)  pressure/GPa  cycles
   1  -681.42845   1170.749        0.0396        -0.693      10
   2  -681.48629   1147.487        0.0384        -0.054      10
   3  -681.49231   1144.889        0.0071         0.034      12

VASP's OSZICAR for Ba3Br4Cl2, on the final 3×3×2 k-mesh:
       N       E                     dE             d eps       ncg     rms          rms(c)
DAV:   1    -0.681540709657E+03   -0.68154E+03   -0.87405E+00  3990   0.868E+00    0.279E+00
DAV:   2    -0.681565699325E+03   -0.24990E-01   -0.59338E-01  6630   0.306E+00    0.188E+00
DAV:   3    -0.681529095905E+03    0.36603E-01   -0.21931E-01  5610   0.915E-01    0.457E-01
DAV:   4    -0.681531565673E+03   -0.24698E-02   -0.32093E-02  5415   0.456E-01    0.304E-01
DAV:   5    -0.681530482330E+03    0.10833E-02   -0.52057E-03  6015   0.176E-01    0.102E-01
DAV:   6    -0.681530649937E+03   -0.16761E-03   -0.60196E-04  5175   0.575E-02    0.405E-02
DAV:   7    -0.681530709300E+03   -0.59363E-04   -0.23956E-04  5955   0.350E-02    0.395E-02
DAV:   8    -0.681530678465E+03    0.30835E-04   -0.93283E-05  5085   0.219E-02    0.104E-02
DAV:   9    -0.681530676157E+03    0.23079E-05   -0.19380E-05  3210   0.119E-02
   1 F= -.68153068E+03 E0= -.68153068E+03  d E =-.571125E-13

BaBr2, as DFT relaxed it:
Pnma; a 8.249, b 4.933, c 9.920, α 90.0, β 90.0, γ 90.0
Ba 4c 0.249 0.250 0.880
Br 4c 0.029 0.250 0.171
Br 4c 0.356 0.750 0.069
Ba has 9 Br at 3.21–3.71 Å.

The relaxation of BaBr2 on the coarser k-mesh, printed by the script:
step   energy/eV  volume/Å³  force/(eV/Å)  pressure/GPa  cycles
   1  -244.61915    413.787        0.0305        -0.638       8
   2  -244.64027    405.565        0.0295        -0.094       8
   3  -244.64239    403.728        0.0052         0.022      10

VASP's OSZICAR for BaBr2, on the final 5×3×3 k-mesh:
       N       E                     dE             d eps       ncg     rms          rms(c)
DAV:   1    -0.244654944600E+03   -0.24465E+03   -0.28623E+00  1688   0.832E+00    0.126E+00
DAV:   2    -0.244657744754E+03   -0.28002E-02   -0.21378E-01  2696   0.274E+00    0.913E-01
DAV:   3    -0.244645583148E+03    0.12162E-01   -0.11990E-01  2272   0.111E+00    0.331E-01
DAV:   4    -0.244643234206E+03    0.23489E-02   -0.23485E-02  2180   0.702E-01    0.149E-01
DAV:   5    -0.244643543210E+03   -0.30900E-03   -0.11373E-03  2280   0.148E-01    0.824E-02
DAV:   6    -0.244643443774E+03    0.99435E-04   -0.60973E-04  2248   0.785E-02    0.148E-02
DAV:   7    -0.244643463681E+03   -0.19906E-04   -0.88374E-05  2224   0.384E-02    0.994E-03
DAV:   8    -0.244643463633E+03    0.47630E-07   -0.38572E-06  1480   0.951E-03
   1 F= -.24464346E+03 E0= -.24464346E+03  d E =-.318140E-11
